# More states and competing phases in DFT: ZrTa2In3F23

DFT here is VASP in r²SCAN+rVV10.

S389, as DFT relaxed it:
P1; a 6.914, b 10.654, c 11.006, α 118.5, β 91.9, γ 90.2
Zr 0.368 0.699 0.347
Zr 0.366 0.678 0.833
Ta 0.024 0.481 0.993
Ta 0.997 0.484 0.482
Ta 0.020 0.968 0.472
Ta 0.999 0.992 0.999
In 0.681 0.829 0.122
In 0.676 0.837 0.636
In 0.689 0.345 0.160
In 0.703 0.337 0.648
In 0.336 0.179 0.826
In 0.338 0.162 0.314
F 0.728 0.462 0.537
F 0.460 0.474 0.719
F 0.570 0.718 0.732
F 0.484 0.221 0.007
F 0.470 0.981 0.750
F 0.559 0.253 0.263
F 0.507 0.216 0.492
F 0.153 0.597 0.910
F 0.462 0.494 0.231
F 0.572 0.240 0.752
F 0.477 0.869 0.982
F 0.561 0.725 0.228
F 0.488 0.978 0.249
F 0.203 0.102 0.626
F 0.844 0.477 0.838
F 0.194 0.598 0.643
F 0.009 0.281 0.848
F 0.805 0.032 0.137
F 0.532 0.641 0.968
F 0.861 0.942 0.308
F 0.890 0.662 0.095
F 0.860 0.802 0.958
F 0.848 0.135 0.551
F 0.153 0.574 0.392
F 0.296 0.405 0.941
F 0.865 0.175 0.035
F 0.932 0.300 0.332
F 0.820 0.936 0.839
F 0.154 0.829 0.855
F 0.004 0.385 0.597
F 0.175 0.152 0.143
F 0.127 0.111 0.413
F 0.544 0.879 0.481
F 0.248 0.377 0.431
F 0.754 0.427 0.025
F 0.816 0.511 0.344
F 0.900 0.974 0.638
F 0.053 0.406 0.118
F 0.891 0.787 0.402
F 0.901 0.684 0.589
F 0.146 0.069 0.893
F 0.139 0.921 0.108
F 0.214 0.867 0.329
F 0.198 0.842 0.524
F 0.508 0.659 0.489
F 0.207 0.619 0.151
Zr has 7 or 8 F at 1.99–2.21 Å; Ta has 8 F at 1.90–2.08 Å; In has 6 to 8 F at 2.04–2.29 Å.

The relaxation of S389 on the coarser k-mesh, printed by the script:
step   energy/eV  volume/Å³  force/(eV/Å)  pressure/GPa  cycles
   1  -705.51394     710.97        0.3933         2.243      10
   2  -705.47791    698.493        0.3988         3.275      12
   3  -705.61605    713.097        0.1054        -0.294      14
   4  -705.60685    714.209        0.0985        -0.494      18
   5  -705.61817    711.829        0.0705          0.24      14
   6  -705.62786    710.282        0.0456         0.361      18
   7  -705.63081    710.711        0.0377         0.213      14
   8  -705.63069    712.731        0.0309        -0.179      16
   9  -705.63181    711.954        0.0256        -0.073      16

VASP's OSZICAR for S389, on the final 4×3×3 k-mesh:
       N       E                     dE             d eps       ncg     rms          rms(c)
DAV:   1    -0.705743509665E+03   -0.70574E+03   -0.14868E+01 22790   0.294E+01    0.811E+01
DAV:   2    -0.705618344918E+03    0.12516E+00   -0.11031E+00 23090   0.100E+01    0.558E+01
DAV:   3    -0.705658665195E+03   -0.40320E-01   -0.57188E-01 22700   0.535E+00    0.912E+00
DAV:   4    -0.705630196782E+03    0.28468E-01   -0.18479E-01 21450   0.468E+00    0.227E+00
DAV:   5    -0.705632926970E+03   -0.27302E-02   -0.34709E-02 23180   0.117E+00    0.903E-01
DAV:   6    -0.705634195889E+03   -0.12689E-02   -0.10822E-02 23130   0.911E-01    0.136E+00
DAV:   7    -0.705633039000E+03    0.11569E-02   -0.30489E-03 22540   0.534E-01    0.847E-01
DAV:   8    -0.705632744816E+03    0.29418E-03   -0.13556E-03 22880   0.288E-01    0.658E-02
DAV:   9    -0.705632736438E+03    0.83777E-05   -0.22405E-04 17960   0.143E-01    0.731E-02
DAV:  10    -0.705632726656E+03    0.97815E-05   -0.25286E-05 10200   0.803E-02
   1 F= -.70563273E+03 E0= -.70563273E+03  d E =-.650468E-41

S328, as DFT relaxed it:
P1; a 7.034, b 10.440, c 10.829, α 117.0, β 93.1, γ 90.3
Zr 0.666 0.827 0.120
Zr 0.354 0.679 0.330
Ta 0.002 0.481 0.984
Ta 0.997 0.483 0.486
Ta 0.986 0.981 0.496
Ta 0.995 0.986 0.996
In 0.662 0.828 0.628
In 0.686 0.340 0.160
In 0.678 0.340 0.656
In 0.355 0.673 0.824
In 0.338 0.165 0.821
In 0.330 0.162 0.320
F 0.728 0.440 0.528
F 0.436 0.461 0.719
F 0.577 0.713 0.732
F 0.486 0.209 0.005
F 0.460 0.966 0.749
F 0.559 0.240 0.263
F 0.483 0.203 0.500
F 0.133 0.590 0.899
F 0.447 0.476 0.219
F 0.570 0.234 0.759
F 0.487 0.876 0.991
F 0.565 0.722 0.231
F 0.475 0.967 0.247
F 0.163 0.137 0.644
F 0.811 0.499 0.842
F 0.205 0.609 0.627
F 0.947 0.292 0.842
F 0.805 0.022 0.141
F 0.522 0.645 0.981
F 0.828 0.930 0.317
F 0.883 0.671 0.101
F 0.844 0.798 0.958
F 0.847 0.162 0.535
F 0.137 0.587 0.392
F 0.256 0.382 0.929
F 0.859 0.170 0.038
F 0.936 0.295 0.336
F 0.823 0.934 0.832
F 0.148 0.834 0.859
F 0.023 0.405 0.615
F 0.171 0.145 0.143
F 0.129 0.076 0.399
F 0.466 0.872 0.479
F 0.247 0.379 0.426
F 0.735 0.437 0.031
F 0.810 0.507 0.343
F 0.816 0.020 0.649
F 0.035 0.412 0.119
F 0.827 0.803 0.450
F 0.888 0.672 0.596
F 0.130 0.079 0.896
F 0.127 0.910 0.107
F 0.138 0.827 0.350
F 0.125 0.894 0.592
F 0.507 0.642 0.474
F 0.211 0.615 0.134
Zr has 7 or 8 F at 2.02–2.19 Å; Ta has 8 F at 1.90–2.10 Å; In has 6 to 8 F at 2.04–2.27 Å.

The relaxation of S328 on the coarser k-mesh, printed by the script:
step   energy/eV  volume/Å³  force/(eV/Å)  pressure/GPa  cycles
   1  -705.57662    705.253        0.3877         2.235      12
   2  -705.55231    693.585        0.3966         3.138      12
   3  -705.68438    706.459         0.091        -0.411       5
   4  -705.68915    705.882         0.055        -0.005      17
   5   -705.6943    706.037        0.0381          0.24      13
   6   -705.6946    707.376         0.025        -0.106      17

VASP's OSZICAR for S328, on the final 4×3×3 k-mesh:
       N       E                     dE             d eps       ncg     rms          rms(c)
DAV:   1    -0.705837969666E+03   -0.70584E+03   -0.14591E+01 22770   0.298E+01    0.825E+01
DAV:   2    -0.705681250548E+03    0.15672E+00   -0.12464E+00 23150   0.111E+01    0.567E+01
DAV:   3    -0.705722892693E+03   -0.41642E-01   -0.61506E-01 22710   0.552E+00    0.906E+00
DAV:   4    -0.705692696558E+03    0.30196E-01   -0.21423E-01 21320   0.513E+00    0.217E+00
DAV:   5    -0.705695675950E+03   -0.29794E-02   -0.39051E-02 23180   0.120E+00    0.983E-01
DAV:   6    -0.705697349157E+03   -0.16732E-02   -0.12964E-02 23140   0.996E-01    0.124E+00
DAV:   7    -0.705695820542E+03    0.15286E-02   -0.38673E-03 23000   0.638E-01    0.760E-01
DAV:   8    -0.705695521413E+03    0.29913E-03   -0.15046E-03 22100   0.286E-01    0.661E-02
DAV:   9    -0.705695498238E+03    0.23175E-04   -0.31446E-04 19300   0.149E-01    0.867E-02
DAV:  10    -0.705695488195E+03    0.10043E-04   -0.32790E-05 10220   0.860E-02
   1 F= -.70569549E+03 E0= -.70569549E+03  d E =-.657373E-64

S156, as DFT relaxed it:
P1; a 5.431, b 10.530, c 14.159, α 90.0, β 90.0, γ 92.1
Zr 0.880 0.091 0.253
Zr 0.396 0.895 0.751
Ta 0.159 0.733 0.999
Ta 0.159 0.730 0.504
Ta 0.117 0.255 0.500
Ta 0.117 0.252 0.005
In 0.868 0.604 0.753
In 0.408 0.382 0.251
In 0.369 0.892 0.253
In 0.907 0.093 0.751
In 0.846 0.615 0.251
In 0.430 0.371 0.753
F 0.094 0.267 0.752
F 0.207 0.525 0.754
F 0.595 0.516 0.338
F 0.690 0.789 0.253
F 0.185 0.011 0.835
F 0.605 0.014 0.169
F 0.605 0.014 0.337
F 0.185 0.010 0.667
F 0.582 0.728 0.751
F 0.198 0.204 0.252
F 0.914 0.179 0.105
F 0.363 0.806 0.899
F 0.363 0.805 0.604
F 0.913 0.181 0.400
F 0.670 0.972 0.835
F 0.090 0.974 0.169
F 0.090 0.975 0.337
F 0.670 0.972 0.667
F 0.940 0.661 0.902
F 0.334 0.326 0.102
F 0.329 0.330 0.402
F 0.946 0.657 0.602
F 0.079 0.781 0.751
F 0.695 0.258 0.252
F 0.335 0.584 0.989
F 0.940 0.401 0.014
F 0.340 0.583 0.513
F 0.934 0.402 0.491
F 0.899 0.182 0.592
F 0.898 0.182 0.912
F 0.380 0.802 0.092
F 0.378 0.802 0.412
F 0.589 0.198 0.751
F 0.184 0.718 0.252
F 0.963 0.876 0.995
F 0.956 0.657 0.406
F 0.321 0.328 0.598
F 0.324 0.325 0.907
F 0.068 0.460 0.250
F 0.680 0.471 0.666
F 0.682 0.470 0.840
F 0.953 0.661 0.097
F 0.315 0.111 0.009
F 0.593 0.516 0.164
F 0.958 0.870 0.509
F 0.318 0.115 0.495
Zr has 8 F at 2.05–2.30 Å; Ta has 6 F at 1.87–1.95 Å; In has 7 or 8 F at 2.04–2.47 Å.

The relaxation of S156 on the coarser k-mesh, printed by the script:
step   energy/eV  volume/Å³  force/(eV/Å)  pressure/GPa  cycles
   1  -705.10642    816.685        0.4351         1.901      10
   2  -705.12086    800.456        0.4568         2.576      22
   3  -705.19328    794.767        0.2728         1.364      20
   4  -705.24334     812.52         0.143         -0.38      13
   5  -705.23949    817.011        0.0408        -0.235      16
   6  -705.25334    811.867        0.0647         0.337      24
   7  -705.24621    815.533         0.048         0.011      17
   8  -705.21205    809.495        0.1787         0.094      16
   9  -705.22667    803.639         0.122         0.261      16
  10  -705.24927    807.733        0.0693         0.244      15
  11  -705.25394    808.376        0.0478          0.03      20
  12  -705.25682    809.247        0.0273        -0.021      18

VASP's OSZICAR for S156, on the final 4×2×2 k-mesh:
       N       E                     dE             d eps       ncg     rms          rms(c)
DAV:   1    -0.705653853834E+03   -0.70565E+03   -0.13565E+01 13730   0.230E+01    0.829E+01
DAV:   2    -0.705252478571E+03    0.40138E+00   -0.12418E+00 14490   0.997E+00    0.516E+01
DAV:   3    -0.705277466745E+03   -0.24988E-01   -0.50303E-01 14360   0.520E+00    0.186E+00
DAV:   4    -0.705257478380E+03    0.19988E-01   -0.14924E-01 13870   0.368E+00    0.907E-01
DAV:   5    -0.705257929240E+03   -0.45086E-03   -0.23482E-02 14530   0.120E+00    0.673E-01
DAV:   6    -0.705257979628E+03   -0.50389E-04   -0.45527E-03 14630   0.510E-01    0.681E-01
DAV:   7    -0.705257960760E+03    0.18868E-04   -0.58777E-04 13090   0.253E-01    0.155E-01
DAV:   8    -0.705257924741E+03    0.36020E-04   -0.10481E-04  7500   0.136E-01    0.919E-02
DAV:   9    -0.705257932182E+03   -0.74411E-05   -0.41757E-05  6700   0.851E-02
   1 F= -.70525793E+03 E0= -.70525793E+03  d E =-.224902E-13

S147, as DFT relaxed it:
P-1; a 5.673, b 8.693, c 16.314, α 86.4, β 82.7, γ 87.6
Zr 2i 0.520 0.197 0.922
Ta 2i 0.610 0.944 0.638
Ta 2i 0.172 0.438 0.617
In 2i 0.006 0.100 0.795
In 2i 0.930 0.304 0.078
In 2i 0.613 0.533 0.782
F 2i 0.606 0.733 0.691
F 2i 0.878 0.964 0.707
F 2i 0.651 0.024 0.846
F 2i 0.503 0.432 0.903
F 2i 0.286 0.222 0.831
F 2i 0.355 0.986 0.727
F 2i 0.648 0.154 0.617
F 2i 0.841 0.874 0.556
F 2i 0.107 0.574 0.431
F 2i 0.885 0.762 0.321
F 1c 0.000 0.500 0.000
F 2i 0.120 0.806 0.084
F 2i 0.888 0.078 0.126
F 2i 0.375 0.930 0.570
F 1d 0.500 0.000 0.000
F 2i 0.207 0.217 0.997
F 2i 0.433 0.444 0.687
F 2i 0.232 0.642 0.585
F 2i 0.277 0.629 0.814
F 2i 0.803 0.666 0.848
F 2i 0.959 0.521 0.711
F 2i 0.365 0.352 0.531
F 2i 0.268 0.707 0.212
F 2i 0.611 0.279 0.034
Zr has 7 F at 2.03–2.13 Å; Ta has 6 F at 1.84–2.02 Å; In has 6 to 8 F at 2.05–2.36 Å.

The relaxation of S147 on the coarser k-mesh, printed by the script:
step   energy/eV  volume/Å³  force/(eV/Å)  pressure/GPa  cycles
   1   -705.0491     812.84        0.4389          1.94      11
   2  -705.07245    796.688         0.452         2.406      14
   3   -705.1897    801.753        0.1159        -0.275      14
   4  -705.20582    798.163        0.0619        -0.071      13
   5  -705.21131    798.267        0.0514         0.049      14
   6  -705.21371    799.323        0.0414        -0.112      16
   7  -705.21522    796.174        0.0553          0.07      17
   8  -705.17702     784.97        0.1989         0.185      17
   9  -705.21359     791.48        0.0492        -0.156      20
  10  -705.15583     779.92        0.1157         0.407      16
  11  -705.20763    789.292        0.0571         0.161      17
  12  -705.21592    796.174        0.0479         0.074      10
  13  -705.19317    812.196        0.0543        -0.479      15
  14  -705.21865     796.01        0.0091           0.1      14

VASP's OSZICAR for S147, on the final 4×3×2 k-mesh:
       N       E                     dE             d eps       ncg     rms          rms(c)
DAV:   1    -0.705621275571E+03   -0.70562E+03   -0.13499E+01 16030   0.230E+01    0.843E+01
DAV:   2    -0.705215950185E+03    0.40533E+00   -0.12254E+00 16950   0.104E+01    0.527E+01
DAV:   3    -0.705243937739E+03   -0.27988E-01   -0.56479E-01 16820   0.517E+00    0.187E+00
DAV:   4    -0.705218161150E+03    0.25777E-01   -0.15789E-01 16040   0.411E+00    0.106E+00
DAV:   5    -0.705219194444E+03   -0.10333E-02   -0.30313E-02 17010   0.116E+00    0.856E-01
DAV:   6    -0.705219655401E+03   -0.46096E-03   -0.69646E-03 16510   0.619E-01    0.899E-01
DAV:   7    -0.705219130308E+03    0.52509E-03   -0.18307E-03 15560   0.429E-01    0.128E-01
DAV:   8    -0.705219126054E+03    0.42545E-05   -0.59229E-04 15230   0.163E-01    0.639E-02
DAV:   9    -0.705219115315E+03    0.10739E-04   -0.46026E-05  7660   0.800E-02
   1 F= -.70521912E+03 E0= -.70521912E+03  d E =-.286159E-31

S272, as DFT relaxed it:
Cc; a 30.070, b 5.388, c 9.825, α 90.0, β 91.7, γ 90.0
Zr 4a 0.205 0.795 0.672
Ta 4a 0.054 0.211 0.546
Ta 4a 0.431 0.791 0.673
In 4a 0.275 0.214 0.514
In 4a 0.125 0.287 0.835
In 4a 0.351 0.286 0.849
F 4a 0.064 0.383 0.728
F 4a 0.536 0.411 0.615
F 4a 0.115 0.119 0.632
F 4a 0.091 0.980 0.908
F 4a 0.519 0.287 0.887
F 4a 0.498 0.874 0.603
F 4a 0.447 0.544 0.553
F 4a 0.428 0.098 0.591
F 4a 0.322 0.620 0.889
F 4a 0.296 0.116 0.929
F 4a 0.234 0.654 0.846
F 4a 0.207 0.062 0.527
F 4a 0.244 0.520 0.599
F 4a 0.468 0.800 0.828
F 4a 0.403 0.506 0.773
F 4a 0.374 0.248 0.055
F 4a 0.151 0.618 0.766
F 4a 0.183 0.092 0.785
F 4a 0.164 0.664 0.514
F 4a 0.388 0.968 0.798
F 4a 0.328 0.296 0.651
F 4a 0.266 0.971 0.686
F 4a 0.085 0.494 0.978
Zr has 7 F at 2.03–2.11 Å; Ta has 7 F at 1.84–2.19 Å; In has 6 or 7 F at 2.05–2.20 Å.

The relaxation of S272 on the coarser k-mesh, printed by the script:
step   energy/eV  volume/Å³  force/(eV/Å)  pressure/GPa  cycles
   1   -704.8524    812.373        0.4472         1.907      12
   2  -704.89878    796.725        0.4707         2.241      13
   3   -704.9941    789.326        0.1342         0.093      15
   4  -705.01442    794.958        0.0956         0.051      16
   5  -705.00615    801.545        0.0738        -0.204      15
   6  -705.01853    795.465        0.0385        -0.001      18

VASP's OSZICAR for S272, on the final 5×3×2 k-mesh:
       N       E                     dE             d eps       ncg     rms          rms(c)
DAV:   1    -0.705449395723E+03   -0.70545E+03   -0.13664E+01 18260   0.239E+01    0.806E+01
DAV:   2    -0.705015692683E+03    0.43370E+00   -0.13426E+00 19490   0.101E+01    0.500E+01
DAV:   3    -0.705043048270E+03   -0.27356E-01   -0.55494E-01 19260   0.578E+00    0.178E+00
DAV:   4    -0.705017906989E+03    0.25141E-01   -0.17753E-01 17440   0.439E+00    0.941E-01
DAV:   5    -0.705019390664E+03   -0.14837E-02   -0.34095E-02 19390   0.113E+00    0.929E-01
DAV:   6    -0.705019586181E+03   -0.19552E-03   -0.65362E-03 19460   0.596E-01    0.889E-01
DAV:   7    -0.705019398263E+03    0.18792E-03   -0.15002E-03 18950   0.386E-01    0.866E-02
DAV:   8    -0.705019361406E+03    0.36857E-04   -0.26096E-04 15340   0.162E-01    0.804E-02
DAV:   9    -0.705019358230E+03    0.31763E-05   -0.47464E-05  8790   0.780E-02
   1 F= -.70501936E+03 E0= -.70501936E+03  d E =-.689826E-26

S22, as DFT relaxed it:
P1; a 5.129, b 9.911, c 15.731, α 79.5, β 81.8, γ 88.3
Zr 0.470 0.176 0.683
Zr 0.933 0.690 0.679
Ta 0.372 0.468 0.980
Ta 0.190 0.756 0.226
Ta 0.848 0.956 0.981
Ta 0.667 0.234 0.232
In 0.532 0.541 0.529
In 0.952 0.311 0.820
In 0.108 0.398 0.377
In 0.066 0.040 0.525
In 0.433 0.850 0.806
In 0.616 0.860 0.403
F 0.128 0.495 0.074
F 0.765 0.137 0.912
F 0.159 0.305 0.683
F 0.608 0.416 0.880
F 0.103 0.379 0.928
F 0.948 0.788 0.042
F 0.655 0.555 0.007
F 0.412 0.721 0.130
F 0.900 0.658 0.214
F 0.776 0.505 0.411
F 0.372 0.693 0.434
F 0.266 0.423 0.483
F 0.628 0.347 0.586
F 0.168 0.583 0.599
F 0.555 0.405 0.180
F 0.472 0.834 0.275
F 0.285 0.575 0.296
F 0.660 0.298 0.746
F 0.250 0.171 0.820
F 0.016 0.511 0.764
F 0.969 0.798 0.334
F 0.774 0.715 0.505
F 0.641 0.573 0.656
F 0.618 0.990 0.077
F 0.286 0.641 0.908
F 0.679 0.848 0.666
F 0.070 0.903 0.878
F 0.567 0.877 0.933
F 0.460 0.295 0.039
F 0.140 0.046 0.001
F 0.896 0.203 0.136
F 0.374 0.143 0.215
F 0.279 0.981 0.414
F 0.728 0.977 0.485
F 0.148 0.843 0.586
F 0.248 0.000 0.712
F 0.826 0.113 0.623
F 0.074 0.924 0.173
F 0.955 0.329 0.272
F 0.755 0.063 0.308
F 0.232 0.733 0.742
F 0.737 0.709 0.806
F 0.649 0.030 0.777
F 0.458 0.285 0.340
F 0.963 0.213 0.440
F 0.361 0.142 0.563
Zr has 7 or 8 F at 2.00–2.28 Å; Ta has 6 F at 1.84–2.02 Å; In has 6 to 8 F at 2.00–2.45 Å.

The relaxation of S22 on the coarser k-mesh, printed by the script:
step   energy/eV  volume/Å³  force/(eV/Å)  pressure/GPa  cycles
   1  -705.25016    807.035        0.4394         1.886      11
   2  -705.30667    790.987        0.4378         2.161      13
   3  -705.42752    780.372        0.1857         0.729      15
   4  -705.44228    772.456        0.1094        -0.275      21
   5  -705.42728    769.649        0.2116        -0.169      33
   6  -705.44833    779.875        0.1255         0.085      17
   7  -705.45276    779.917        0.0894         0.012      16
   8  -705.45508    780.562        0.0403        -0.117       5
   9  -705.45663    781.271         0.032        -0.099      17
  10  -705.45767     778.25        0.0271         0.073      16

VASP's OSZICAR for S22, on the final 5×3×2 k-mesh:
       N       E                     dE             d eps       ncg     rms          rms(c)
DAV:   1    -0.705805405528E+03   -0.70581E+03   -0.13132E+01 18330   0.245E+01    0.826E+01
DAV:   2    -0.705458325506E+03    0.34708E+00   -0.11187E+00 19500   0.103E+01    0.527E+01
DAV:   3    -0.705483441078E+03   -0.25116E-01   -0.54104E-01 19300   0.540E+00    0.164E+00
DAV:   4    -0.705456674351E+03    0.26767E-01   -0.16812E-01 17870   0.451E+00    0.972E-01
DAV:   5    -0.705458122069E+03   -0.14477E-02   -0.30601E-02 19520   0.104E+00    0.915E-01
DAV:   6    -0.705458874796E+03   -0.75273E-03   -0.76765E-03 19190   0.674E-01    0.129E+00
DAV:   7    -0.705458038274E+03    0.83652E-03   -0.32264E-03 18720   0.583E-01    0.665E-02
DAV:   8    -0.705458037765E+03    0.50898E-06   -0.77115E-04 18890   0.206E-01    0.571E-02
DAV:   9    -0.705458032342E+03    0.54226E-05   -0.59675E-05  9080   0.957E-02
   1 F= -.70545803E+03 E0= -.70545803E+03  d E =-.283045E-11

S23, as DFT relaxed it:
P1; a 5.182, b 9.969, c 15.573, α 79.9, β 81.5, γ 89.4
Zr 0.481 0.170 0.687
Zr 0.927 0.680 0.677
Ta 0.385 0.466 0.982
Ta 0.182 0.749 0.231
Ta 0.858 0.952 0.983
Ta 0.676 0.241 0.232
In 0.556 0.534 0.542
In 0.970 0.309 0.823
In 0.116 0.390 0.387
In 0.075 0.031 0.532
In 0.440 0.842 0.805
In 0.618 0.875 0.395
F 0.142 0.492 0.078
F 0.782 0.132 0.916
F 0.184 0.303 0.684
F 0.617 0.408 0.884
F 0.115 0.373 0.933
F 0.948 0.787 0.047
F 0.664 0.559 0.007
F 0.402 0.715 0.134
F 0.889 0.653 0.220
F 0.804 0.503 0.421
F 0.436 0.694 0.443
F 0.298 0.422 0.486
F 0.653 0.338 0.588
F 0.192 0.574 0.606
F 0.576 0.412 0.182
F 0.469 0.831 0.276
F 0.276 0.574 0.303
F 0.684 0.285 0.750
F 0.258 0.169 0.822
F 0.630 0.549 0.677
F 0.972 0.792 0.343
F 0.024 0.508 0.768
F 0.812 0.694 0.541
F 0.627 0.986 0.080
F 0.290 0.634 0.911
F 0.688 0.843 0.669
F 0.083 0.897 0.881
F 0.580 0.870 0.935
F 0.469 0.298 0.046
F 0.147 0.041 0.005
F 0.908 0.208 0.137
F 0.386 0.147 0.216
F 0.285 0.986 0.413
F 0.746 0.959 0.489
F 0.163 0.838 0.586
F 0.256 0.996 0.713
F 0.834 0.107 0.627
F 0.073 0.918 0.181
F 0.961 0.329 0.278
F 0.762 0.068 0.307
F 0.217 0.734 0.743
F 0.729 0.698 0.807
F 0.645 0.024 0.782
F 0.464 0.286 0.342
F 0.974 0.203 0.446
F 0.377 0.138 0.563
Zr has 8 F at 2.02–2.27 Å; Ta has 6 F at 1.83–2.03 Å; In has 6 or 7 F at 1.99–2.31 Å.

The relaxation of S23 on the coarser k-mesh, printed by the script:
step   energy/eV  volume/Å³  force/(eV/Å)  pressure/GPa  cycles
   1  -705.16225    810.086        0.4316         1.898      11
   2  -705.21604    793.978        0.4346         2.159      13
   3  -705.32863    782.772        0.2895         1.106      13
   4  -705.35413     785.29        0.1164        -0.367      14
   5  -705.36544     783.11        0.1668        -0.363      14
   6  -705.37104    781.022        0.1212        -0.442      20
   7  -705.31476    766.687        0.2943         0.777      14
   8  -705.36875    775.039        0.1969          0.43      15
   9  -705.37576    775.409        0.0411         0.109      15
  10  -705.37577     779.35        0.0946         0.303      15
  11  -705.37111    785.635        0.0882        -0.324      21
  12  -705.37222    784.244        0.1241         0.322      17
  13  -705.37611    784.871        0.0493         0.006      15
  14  -705.37275    783.373        0.1086         0.053      17
  15  -705.37824    783.295        0.0263          0.03      16

VASP's OSZICAR for S23, on the final 5×3×2 k-mesh:
       N       E                     dE             d eps       ncg     rms          rms(c)
DAV:   1    -0.705780025627E+03   -0.70578E+03   -0.13359E+01 18230   0.228E+01    0.852E+01
DAV:   2    -0.705375645045E+03    0.40438E+00   -0.12482E+00 19360   0.956E+00    0.529E+01
DAV:   3    -0.705401918558E+03   -0.26274E-01   -0.55647E-01 19130   0.538E+00    0.201E+00
DAV:   4    -0.705378107132E+03    0.23811E-01   -0.16424E-01 18280   0.408E+00    0.104E+00
DAV:   5    -0.705379301133E+03   -0.11940E-02   -0.28615E-02 19340   0.114E+00    0.897E-01
DAV:   6    -0.705379634658E+03   -0.33353E-03   -0.74058E-03 19520   0.650E-01    0.124E+00
DAV:   7    -0.705379193828E+03    0.44083E-03   -0.16124E-03 18860   0.398E-01    0.161E-01
DAV:   8    -0.705379152724E+03    0.41104E-04   -0.41675E-04 15680   0.159E-01    0.142E-01
DAV:   9    -0.705379142098E+03    0.10625E-04   -0.95801E-05 10610   0.947E-02
   1 F= -.70537914E+03 E0= -.70537914E+03  d E =-.275109E-18

S8, as DFT relaxed it:
P1; a 5.205, b 9.705, c 16.143, α 99.4, β 99.2, γ 92.0
Zr 0.521 0.195 0.336
Zr 0.058 0.665 0.321
Ta 0.790 0.609 0.872
Ta 0.201 0.409 0.631
Ta 0.368 0.118 0.877
Ta 0.708 0.903 0.626
In 0.381 0.439 0.017
In 0.627 0.523 0.463
In 0.961 0.339 0.185
In 0.911 0.980 0.027
In 0.127 0.058 0.464
In 0.477 0.822 0.168
F 0.938 0.790 0.941
F 0.676 0.555 0.976
F 0.640 0.430 0.128
F 0.831 0.141 0.114
F 0.089 0.362 0.069
F 0.121 0.548 0.925
F 0.648 0.431 0.821
F 0.481 0.697 0.858
F 0.540 0.858 0.711
F 0.594 0.720 0.551
F 0.546 0.014 0.244
F 0.431 0.652 0.385
F 0.812 0.494 0.292
F 0.352 0.386 0.368
F 0.501 0.314 0.650
F 0.912 0.647 0.776
F 0.329 0.467 0.531
F 0.822 0.237 0.274
F 0.196 0.528 0.229
F 0.308 0.243 0.222
F 0.358 0.579 0.689
F 0.881 0.492 0.581
F 0.956 0.628 0.438
F 0.134 0.105 0.969
F 0.176 0.949 0.833
F 0.270 0.935 0.086
F 0.338 0.639 0.086
F 0.777 0.841 0.100
F 0.551 0.983 0.953
F 0.287 0.150 0.765
F 0.203 0.300 0.893
F 0.048 0.377 0.722
F 0.045 0.230 0.560
F 0.872 0.950 0.530
F 0.798 0.338 0.426
F 0.191 0.076 0.336
F 0.122 0.854 0.403
F 0.703 0.108 0.849
F 0.578 0.252 0.980
F 0.016 0.824 0.659
F 0.201 0.790 0.244
F 0.757 0.063 0.397
F 0.729 0.744 0.263
F 0.803 0.084 0.680
F 0.393 0.972 0.561
F 0.432 0.199 0.469
Zr has 7 or 8 F at 2.01–2.26 Å; Ta has 6 or 7 F at 1.84–2.09 Å; In has 6 or 7 F at 2.03–2.35 Å.

The relaxation of S8 on the coarser k-mesh, printed by the script:
step   energy/eV  volume/Å³  force/(eV/Å)  pressure/GPa  cycles
   1  -705.19772    819.944        0.4443         1.875      11
   2  -705.24136     803.65        0.4319         2.216      16
   3  -705.34281    791.205        0.1889         1.039      31
   4  -705.34655    799.159        0.3154         -0.71      15
   5  -705.38168    799.255         0.172        -0.177      19
   6  -705.38562    798.111        0.1287         0.146      20
   7  -705.39245    799.577        0.1171        -0.159      15
   8  -705.39184     792.29        0.1451         0.054      13
   9  -705.39699    795.562        0.0715        -0.186      23
  10  -705.39587    787.395        0.0732         0.246      17
  11   -705.3999    793.522        0.0483        -0.027      22
  12  -705.39995    791.445        0.0835         0.009      16
  13  -705.40037    792.641        0.0315        -0.079      20

VASP's OSZICAR for S8, on the final 5×3×2 k-mesh:
       N       E                     dE             d eps       ncg     rms          rms(c)
DAV:   1    -0.705790459739E+03   -0.70579E+03   -0.13445E+01 18150   0.233E+01    0.839E+01
DAV:   2    -0.705395492962E+03    0.39497E+00   -0.12467E+00 19460   0.985E+00    0.527E+01
DAV:   3    -0.705424869467E+03   -0.29377E-01   -0.56572E-01 19230   0.528E+00    0.168E+00
DAV:   4    -0.705398883397E+03    0.25986E-01   -0.16892E-01 17940   0.423E+00    0.105E+00
DAV:   5    -0.705400315830E+03   -0.14324E-02   -0.33036E-02 19450   0.112E+00    0.880E-01
DAV:   6    -0.705400863947E+03   -0.54812E-03   -0.85169E-03 19520   0.688E-01    0.101E+00
DAV:   7    -0.705400242069E+03    0.62188E-03   -0.21719E-03 18530   0.467E-01    0.123E-01
DAV:   8    -0.705400226990E+03    0.15080E-04   -0.56033E-04 16470   0.174E-01    0.778E-02
DAV:   9    -0.705400215853E+03    0.11136E-04   -0.63097E-05  8880   0.911E-02
   1 F= -.70540022E+03 E0= -.70540022E+03  d E =-.113184E-18

ZrTaInF12, as DFT relaxed it:
P-1; a 6.967, b 7.187, c 7.674, α 101.2, β 91.3, γ 90.2
Zr 2i 0.746 0.055 0.262
Ta 2i 0.252 0.448 0.733
In 2i 0.743 0.206 0.791
F 2i 0.585 0.318 0.287
F 2i 0.478 0.629 0.305
F 2i 0.024 0.978 0.209
F 2i 0.991 0.389 0.803
F 2i 0.688 0.070 0.004
F 2i 0.907 0.306 0.228
F 2i 0.307 0.570 0.989
F 2i 0.803 0.535 0.501
F 2i 0.299 0.236 0.886
F 2i 0.467 0.998 0.315
F 2i 0.215 0.174 0.592
F 2i 0.193 0.826 0.480
Zr has 8 F at 2.04–2.19 Å; Ta has 8 F at 1.85–2.12 Å; In has 7 F at 2.10–2.15 Å.

The relaxation of ZrTaInF12 on the coarser k-mesh, printed by the script:
step   energy/eV  volume/Å³  force/(eV/Å)  pressure/GPa  cycles
   1  -367.36289    378.739        0.4456         2.122       9
   2  -367.36812    371.207        0.4424         2.794      13
   3  -367.41023     376.16        0.0847        -0.575      13
   4  -367.40968      381.3        0.0872        -0.583      14
   5  -367.42298    377.449        0.0292         0.243      12
   6  -367.42194    375.589        0.0346         0.157      14
   7  -367.42431    376.875        0.0058        -0.032      20

VASP's OSZICAR for ZrTaInF12, on the final 4×4×3 k-mesh:
       N       E                     dE             d eps       ncg     rms          rms(c)
DAV:   1    -0.367918190601E+03   -0.36792E+03   -0.10015E+01 14888   0.145E+01    0.711E+01
DAV:   2    -0.367412612513E+03    0.50558E+00   -0.17724E+00 16040   0.126E+01    0.421E+01
DAV:   3    -0.367434675736E+03   -0.22063E-01   -0.35611E-01 15736   0.540E+00    0.513E+00
DAV:   4    -0.367425337621E+03    0.93381E-02   -0.53365E-02 16200   0.248E+00    0.537E-01
DAV:   5    -0.367425106379E+03    0.23124E-03   -0.89911E-03 15592   0.703E-01    0.264E-01
DAV:   6    -0.367425043558E+03    0.62821E-04   -0.14298E-03 15920   0.500E-01    0.249E-01
DAV:   7    -0.367425030974E+03    0.12584E-04   -0.24761E-04 14736   0.142E-01    0.828E-02
DAV:   8    -0.367425016656E+03    0.14318E-04   -0.48782E-05  9760   0.103E-01    0.595E-02
DAV:   9    -0.367425015198E+03    0.14582E-05   -0.10780E-05  7208   0.449E-02
   1 F= -.36742502E+03 E0= -.36742502E+03  d E =-.128111E-29
